# A search for the voltage window for S1: K4CrIr2O8

Its self-consistent runs, the preliminary ones and those for corrections included. Energies and band edges depend on the cutoff and k-points, and different programs and functionals share no zero
| Program | Functional | Cutoff (eV) | Cell | Å³/atom | k-points | Energy (eV) | Pressure (GPa) | Largest force (eV/Å) |
| --- | --- | --- | --- | --- | --- | --- | --- | --- |
| VASP | r2scan+rvv10 (spin) | 500 | K8Cr4O16 | 16.925 | 6 | −284.39742 |  | 0.3040 |
| VASP | r2scan+rvv10 | 600 | K8Cr4O16 | 15.991 | 5 | −284.65547 | 0.025 | 0.0145 |
| VASP | r2scan+rvv10 | 600 | K8Cr4O16 | 15.991 | 16 | −284.65645 | −0.056 | 0.0129 |
| VASP | r2scan+rvv10 (spin) | 500 | K3Ir1O4 | 17.762 | 9 | −111.51747 |  | 0.1049 |
| VASP | r2scan+rvv10 (spin) | 600 | K3Ir1O4 | 17.081 | 9 | −111.55296 | −0.027 | 0.0016 |
| VASP | r2scan+rvv10 (spin) | 600 | K3Ir1O4 | 17.081 | 30 | −111.55493 | −0.023 | 0.0044 |
| VASP | r2scan+rvv10 | 500 | K3Ir1O4 | 17.081 | 13 | −110.87739 |  | 0.0024 |
| VASP | r2scan+rvv10 (spin) | 500 | K3Ir1O4 | 17.081 | 13 | −111.54655 |  | 0.0046 |
| VASP | r2scan+rvv10 (spin) | 500 | K6Ir2O8 | 17.081 | 10 | −223.08209 |  | 0.0076 |
| VASP | r2scan+rvv10 (spin) | 500 | K6Ir2O8 | 17.081 | 12 | −223.08597 |  | 0.0057 |
| VASP | r2scan+rvv10 (spin) | 600 | K3Ir1O4 | 17.081 | 27 | −111.55494 | −0.024 | 0.0047 |
| VASP | r2scan+rvv10 (spin) | 500 | K12Ir12O36 | 14.113 | 4 | −1012.69524 |  | 0.1643 |
| VASP | r2scan+rvv10 | 600 | K12Ir12O36 | 13.895 | 4 | −1012.74924 | 0.063 | 0.0134 |
| VASP | r2scan+rvv10 (spin) | 500 | K12Ir12O36 | 13.895 | 4 | −1012.67920 |  | 0.0216 |
| VASP | r2scan+rvv10 | 500 | K12Ir12O36 | 13.895 | 4 | −1012.67104 |  | 0.0244 |
| VASP | r2scan+rvv10 (spin) | 500 | K12Ir12O36 | 13.895 | 4 | −1012.76853 |  | 0.0972 |
| VASP | r2scan+rvv10 (spin) | 500 | K12Ir12O36 | 13.895 | 6 | −1012.66941 |  | 0.0261 |
| VASP | r2scan+rvv10 (spin) | 600 | K12Ir12O36 | 13.895 | 8 | −1012.74158 | 0.069 | 0.0204 |
| VASP | r2scan+rvv10 (spin) | 600 | K12Ir12O36 | 13.895 | 8 | −1012.83064 | 0.308 | 0.1227 |
| VASP | r2scan+rvv10 (spin) | 500 | K6Ir4O12 | 16.124 | 6 | −357.27965 |  | 0.1841 |
| VASP | r2scan+rvv10 (spin) | 600 | K6Ir4O12 | 15.927 | 6 | −357.45342 | 0.028 | 0.0346 |
| VASP | r2scan+rvv10 (spin) | 600 | K6Ir4O12 | 15.927 | 26 | −357.44419 | 0.036 | 0.0429 |
| VASP | r2scan+rvv10 | 500 | K6Ir4O12 | 15.927 | 12 | −357.31578 |  | 0.4337 |
| VASP | r2scan+rvv10 (spin) | 500 | K6Ir4O12 | 15.927 | 12 | −357.42645 |  | 0.0606 |
| VASP | r2scan+rvv10 (spin) | 500 | K6Ir4O12 | 15.927 | 12 | −357.40667 |  | 0.3089 |
| VASP | r2scan+rvv10 (spin) | 500 | K6Ir4O12 | 15.927 | 12 | −357.42641 |  | 0.0511 |
| VASP | r2scan+rvv10 (spin) | 500 | K6Ir4O12 | 15.927 | 12 | −357.42639 |  | 0.0505 |
| VASP | r2scan+rvv10 (spin) | 500 | K6Ir4O12 | 15.927 | 12 | −357.42638 |  | 0.0479 |
| VASP | r2scan+rvv10 (spin) | 600 | K6Ir4O12 | 15.958 | 6 | −357.47469 | −0.003 | 0.0134 |
| VASP | r2scan+rvv10 (spin) | 600 | K6Ir4O12 | 15.958 | 15 | −357.47492 | 0.025 | 0.0122 |
| VASP | r2scan+rvv10 (spin) | 500 | K8Ir12O28 | 12.794 | 6 | −915.02301 |  | 0.5199 |
| VASP | r2scan+rvv10 (spin) | 600 | K8Ir12O28 | 12.692 | 9 | −915.14357 | 0.025 | 0.0119 |
| VASP | r2scan+rvv10 | 500 | K8Ir12O28 | 12.692 | 12 | −914.27626 |  | 0.6320 |
| VASP | r2scan+rvv10 (spin) | 500 | K8Ir12O28 | 12.692 | 12 | −915.11207 |  | 0.0420 |
| VASP | r2scan+rvv10 (spin) | 500 | K8Ir12O28 | 12.692 | 12 | −915.04324 |  | 0.1014 |
| VASP | r2scan+rvv10 (spin) | 500 | K8Ir12O28 | 12.692 | 12 | −914.95336 |  | 0.3304 |
| VASP | r2scan+rvv10 (spin) | 500 | K8Ir12O28 | 12.692 | 12 | −915.11206 |  | 0.0428 |
| VASP | r2scan+rvv10 (spin) | 500 | K8Ir12O28 | 12.692 | 12 | −914.91137 |  | 0.3328 |
| VASP | r2scan+rvv10 (spin) | 500 | K8Ir12O28 | 12.692 | 12 | −915.09984 |  | 0.0297 |
| VASP | r2scan+rvv10 (spin) | 500 | K8Ir12O28 | 12.692 | 12 | −914.96131 |  | 0.3433 |
| VASP | r2scan+rvv10 (spin) | 600 | K8Ir12O28 | 12.692 | 24 | −915.13718 | 0.000 | 0.0280 |
| VASP | r2scan+rvv10 (spin) | 500 | Ir2O4 | 10.664 | 15 | −134.28902 |  | 0.1176 |
| VASP | r2scan+rvv10 | 600 | Ir2O4 | 10.547 | 24 | −134.25756 | −0.001 | 0.0048 |
| VASP | r2scan+rvv10 (spin) | 500 | Ir2O4 | 10.547 | 30 | −134.26945 |  | 0.0255 |
| VASP | r2scan+rvv10 | 500 | Ir2O4 | 10.547 | 30 | −134.26822 |  | 0.0537 |
| VASP | r2scan+rvv10 (spin) | 500 | Ir2O4 | 10.547 | 30 | −134.26822 |  | 0.0532 |
| VASP | r2scan+rvv10 (spin) | 500 | Ir4O8 | 10.547 | 33 | −268.55210 |  | 0.0338 |
| VASP | r2scan+rvv10 | 500 | Ir2O4 | 10.547 | 33 | −134.27674 |  | 0.0377 |
| VASP | r2scan+rvv10 (spin) | 600 | Ir2O4 | 10.547 | 84 | −134.27551 | −0.058 | 0.0197 |
| VASP | r2scan+rvv10 (spin) | 600 | Ir2O4 | 10.547 | 84 | −134.27551 | −0.063 | 0.0197 |
| VASP | r2scan+rvv10 (spin) | 500 | K4Ir1O4 | 18.628 | 12 | −121.16565 |  | 0.1838 |
| VASP | r2scan+rvv10 (spin) | 600 | K4Ir1O4 | 18.396 | 12 | −121.18343 | 0.011 | 0.0103 |
| VASP | r2scan+rvv10 (spin) | 600 | K4Ir1O4 | 18.396 | 47 | −121.18313 | 0.033 | 0.0083 |
| VASP | r2scan+rvv10 | 500 | K4Ir1O4 | 18.396 | 17 | −120.33255 |  | 0.1989 |
| VASP | r2scan+rvv10 (spin) | 500 | K4Ir1O4 | 18.396 | 17 | −121.17368 |  | 0.0133 |
| VASP | r2scan+rvv10 (spin) | 500 | K8Ir2O8 | 18.396 | 14 | −242.34432 |  | 0.0104 |
| VASP | r2scan+rvv10 (spin) | 500 | K4Ir1O4 | 18.396 | 24 | −121.17343 |  | 0.0123 |
| VASP | r2scan+rvv10 (spin) | 600 | K4Ir1O4 | 18.396 | 46 | −121.18311 | 0.029 | 0.0104 |
